# A search for hops corrected by DFT for F1-1: SrLi2ThO4

Its self-consistent runs
| Program | Functional | Cutoff (eV) | Cell | Å³/atom | k-points | Energy (eV) | Pressure (GPa) | Largest force (eV/Å) |
| --- | --- | --- | --- | --- | --- | --- | --- | --- |
| VASP | r2scan+rvv10 (charge +2) | 600 | Li16Sr8Th8O31 | 13.064 | 1 | −1187.97406 | −3.036 | 1.9840 |
| VASP | r2scan+rvv10 (charge +2) | 600 | Li16Sr8Th8O31 | 13.064 | 1 | −1188.59220 | −2.387 | 0.5534 |
| VASP | r2scan+rvv10 (charge +2) | 600 | Li16Sr8Th8O31 | 13.064 | 1 | −1188.63870 | −2.377 | 0.1072 |
| VASP | r2scan+rvv10 (charge +2) | 600 | Li16Sr8Th8O31 | 13.064 | 1 | −1188.22236 | −3.242 | 2.3910 |
| VASP | r2scan+rvv10 (charge +2) | 600 | Li16Sr8Th8O31 | 13.064 | 1 | −1188.60953 | −2.122 | 1.9415 |
| VASP | r2scan+rvv10 (charge +2) | 600 | Li16Sr8Th8O31 | 13.064 | 1 | −1188.87029 | −2.573 | 0.3181 |
| VASP | r2scan+rvv10 (charge +2) | 600 | Li16Sr8Th8O31 | 13.064 | 1 | −1188.21983 | −3.417 | 1.9068 |
| VASP | r2scan+rvv10 (charge +2) | 600 | Li16Sr8Th8O31 | 13.064 | 1 | −1188.65984 | −3.008 | 0.2678 |
| VASP | r2scan+rvv10 (charge +2) | 600 | Li16Sr8Th8O31 | 13.064 | 1 | −1188.68541 | −2.763 | 0.1174 |
| VASP | r2scan+rvv10 (charge +2) | 600 | Li16Sr8Th8O31 | 13.064 | 1 | −1187.50570 | −2.970 | 2.1390 |
| VASP | r2scan+rvv10 (charge +2) | 600 | Li16Sr8Th8O31 | 13.064 | 1 | −1188.09298 | −2.845 | 1.2760 |
| VASP | r2scan+rvv10 (charge +2) | 600 | Li16Sr8Th8O31 | 13.064 | 1 | −1188.27456 | −2.582 | 0.3180 |
| VASP | r2scan+rvv10 (charge +2) | 600 | Li16Sr8Th8O31 | 13.064 | 1 | −1188.29207 | −2.616 | 0.1177 |
| VASP | r2scan+rvv10 (charge +2) | 600 | Li16Sr8Th8O31 | 13.064 | 1 | −1187.97878 | −2.122 | 0.5789 |
| VASP | r2scan+rvv10 (charge +2) | 600 | Li16Sr8Th8O31 | 13.064 | 1 | −1188.04825 | −1.823 | 0.2619 |
| VASP | r2scan+rvv10 (charge +2) | 600 | Li16Sr8Th8O31 | 13.064 | 1 | −1188.05383 | −1.888 | 0.2977 |
| VASP | r2scan+rvv10 (charge +2) | 600 | Li16Sr8Th8O31 | 13.064 | 1 | −1188.18813 | −2.434 | 0.4443 |
| VASP | r2scan+rvv10 (charge +2) | 600 | Li16Sr8Th8O31 | 13.064 | 1 | −1188.24813 | −2.124 | 0.3139 |
| VASP | r2scan+rvv10 (charge +2) | 600 | Li16Sr8Th8O31 | 13.064 | 1 | −1188.26508 | −2.118 | 0.4019 |
| VASP | r2scan+rvv10 (charge +2) | 600 | Li16Sr8Th8O31 | 13.064 | 1 | −1188.37927 | −2.879 | 0.4800 |
| VASP | r2scan+rvv10 (charge +2) | 600 | Li16Sr8Th8O31 | 13.064 | 1 | −1188.44216 | −2.560 | 0.2311 |
| VASP | r2scan+rvv10 (charge +2) | 600 | Li16Sr8Th8O31 | 13.064 | 1 | −1188.45308 | −2.421 | 0.1203 |
| VASP | r2scan+rvv10 (charge +2) | 600 | Li16Sr8Th8O31 | 13.064 | 1 | −1188.46235 | −2.430 | 0.2408 |
| VASP | r2scan+rvv10 (charge +2) | 600 | Li16Sr8Th8O31 | 13.064 | 1 | −1187.58268 | −2.308 | 1.2237 |
| VASP | r2scan+rvv10 (charge +2) | 600 | Li16Sr8Th8O31 | 13.064 | 1 | −1187.75943 | −2.136 | 0.1932 |
| VASP | r2scan+rvv10 (charge +2) | 600 | Li16Sr8Th8O31 | 13.064 | 1 | −1187.75917 | −2.097 | 0.1727 |
| VASP | r2scan+rvv10 (charge +2) | 600 | Li16Sr8Th8O31 | 13.064 | 1 | −1187.78919 | −2.065 | 0.2684 |
| VASP | r2scan+rvv10 (charge +2) | 600 | Li16Sr8Th8O31 | 13.064 | 1 | −1187.69968 | −2.625 | 1.0808 |
| VASP | r2scan+rvv10 (charge +2) | 600 | Li16Sr8Th8O31 | 13.064 | 1 | −1187.79141 | −2.526 | 0.4524 |
| VASP | r2scan+rvv10 (charge +2) | 600 | Li16Sr8Th8O31 | 13.064 | 1 | −1187.82619 | −2.428 | 0.1873 |
| VASP | r2scan+rvv10 (charge +2) | 600 | Li16Sr8Th8O31 | 13.064 | 1 | −1187.81333 | −2.439 | 0.2398 |
